# The study of a defect in HSE06 for S1: Zn3BP3O12

Its self-consistent runs, the preliminary ones and those for corrections included. Energies and band edges depend on the cutoff and k-points, and different programs and functionals share no zero. A gap that is reported also takes in k-points off these meshes
| Program | Functional | Cutoff (eV) | Cell | Å³/atom | k-points | Energy (eV) | Band edges on its mesh (eV) | Pressure (GPa) | Largest force (eV/Å) |
| --- | --- | --- | --- | --- | --- | --- | --- | --- | --- |
| Our DFT code | r2scan+rvv10 | 500 | Zn6B2P6O24 | 11.126 | 11 | −38472.99098 | 4.3915 9.0787 | 0.071 | 0.1122 |
| Our DFT code | r2scan+rvv10 | 500 | Zn6B2P6O24 | 11.124 | 11 | −38472.99328 | 4.3944 9.0890 | 0.002 | 0.0066 |
| Our DFT code | r2scan+rvv10 | 500 | Zn6B2P6O24 | 11.124 | 33 | −38472.99327 | 4.3948 9.0890 | 0.003 | 0.0066 |
| Our DFT code | r2scan (the frozen core as stored) | 500 | Zn6B2P6O24 | 11.124 | 11 | −38489.71630 | 4.3986 9.1556 | 0.903 | 0.0963 |
| Our DFT code | r2scan (the frozen core as stored) | 500 | Zn6B2P6O24 | 11.124 | 33 | −38489.71629 | 4.3989 9.1556 | 0.903 | 0.0963 |
| Our DFT code | r2scan (the frozen core as stored) | 500 | Zn6B2P6O24 | 11.124 | 33 | −38489.71629 | 4.3989 9.1556 |  |  |
| Our DFT code | hse06 (the frozen core as stored) | 500 | Zn6B2P6O24 | 11.124 | 8 | −38396.25485 | 3.4839 9.5970 |  |  |
| Our DFT code | r2scan (the frozen core as stored) | 500 | Zn6B2P6O24 | 11.124 | 17 | −38489.71634 | 4.3963 9.1556 | 0.903 | 0.0963 |
| VASP | r2scan | 420 | Zn6B2P6O24 | 11.124 | 17 | −350.40164 |  | −2.287 | 0.3401 |
| VASP | r2scan+rvv10 | 420 | Zn6B2P6O24 | 11.124 | 17 | −343.10122 |  | −3.291 | 0.2722 |
| Our DFT code | r2scan | 500 | Zn6B2P6O24 | 11.124 | 11 | −38489.74116 | 4.4043 9.1601 | 1.036 | 0.0667 |
| Our DFT code | r2scan | 500 | Zn6B2P6O24 | 11.124 | 33 | −38489.74116 | 4.4045 9.1601 | 1.036 | 0.0667 |
| Our DFT code | r2scan | 500 | Zn6B2P6O24 | 11.124 | 11 | −38489.74116 | 4.4043 9.1601 |  |  |

Its other runs
| Program | Run | Functional | Cutoff or basis | Atoms | k-mesh | Charge | Energy (eV) | Levels round the gap (eV) |
| --- | --- | --- | --- | --- | --- | --- | --- | --- |
| VASP | supercell | pbesol | 420 eV | 114 | one point |  | −785.14186 | 1.291 1.313 5.838 6.407 |
| VASP | supercell | pbesol | 420 eV | 113 | one point | +2 | −782.15835 | 1.295 1.335 5.553 6.017 |
| VASP | supercell | pbesol | 420 eV | 113 | one point | +2 | −781.74886 | 1.304 1.338 5.710 6.251 |
| VASP | supercell | pbesol | 420 eV | 113 | one point | +2 | −780.58645 | 1.311 1.340 4.546 5.179 |
| VASP | supercell | pbesol | 420 eV | 113 | one point |  | −775.97293 | 1.280 1.455 5.719 6.264 |
| VASP | supercell | pbesol | 420 eV | 113 | one point |  | −773.32641 | 1.481 3.078 5.797 6.164 |
| VASP | supercell | pbesol | 420 eV | 113 | one point | +1 | −777.16184 | 1.369 4.177 5.729 6.074; 1.357 1.380 4.971 5.829 |
| VASP | supercell | pbesol | 420 eV | 113 | one point | +1 | −777.98560 | 1.310 1.682 5.648 6.165; 1.261 1.311 3.051 5.694 |
| VASP | supercell | pbesol | 420 eV | 113 | one point | +1 | −777.16012 | 1.365 4.210 5.733 6.080; 1.354 1.376 4.999 5.833 |
| VASP | supercell | r2scan+rvv10 | 420 eV | 114 | one point |  | −1029.34389 | 0.954 0.975 6.169 6.745 |
| VASP | supercell | r2scan+rvv10 | 420 eV | 113 | one point | +2 | −1025.07834 | 0.960 1.004 5.781 6.275 |
| VASP | supercell | r2scan+rvv10 | 420 eV | 113 | one point |  | −1019.19559 | 0.940 1.212 6.044 6.599 |
| VASP | supercell | r2scan+rvv10 | 420 eV | 113 | one point | +1 | −1021.25012 | 0.979 1.298 5.942 6.471; 0.923 0.979 3.656 6.012 |
| VASP | supercell | pbesol | 420 eV | 114 | one point |  | −785.13929 | 1.295 1.317 5.839 6.410 |
| VASP | supercell | hse06 | 420 eV | 113 | one point | +2 | −932.34142 | 0.044 0.089 6.286 6.783 |
| VASP | supercell | hse06 | 420 eV | 114 | one point |  | −937.44112 | 0.033 0.060 6.660 7.248 |
| VASP | supercell | hse06 | 420 eV | 113 | one point | +1 | −928.24964 | 0.065 0.662 6.416 6.961; 0.013 0.066 3.918 6.499 |
| VASP | supercell | hse06 | 420 eV | 113 | one point |  | −926.25877 | 0.031 0.556 6.524 7.082 |
